# The study of a defect for S58: Si3SnHgSe9

Its self-consistent runs, the preliminary ones and those for corrections included. Energies and band edges depend on the cutoff and k-points, and different programs and functionals share no zero. A gap that is reported also takes in k-points off these meshes
| Program | Functional | Cutoff (eV) | Cell | Å³/atom | k-points | Energy (eV) | Band edges on its mesh (eV) | Pressure (GPa) | Largest force (eV/Å) |
| --- | --- | --- | --- | --- | --- | --- | --- | --- | --- |
| Our DFT code | r2scan+rvv10 | 500 | Hg2Sn2Si6Se18 | 27.254 | 10 | −142148.78457 | 5.9156 7.4682 | −0.067 | 0.0352 |
| Our DFT code | r2scan+rvv10 | 500 | Hg2Sn2Si6Se18 | 27.185 | 10 | −142148.78661 | 5.9335 7.5111 | −0.000 | 0.0024 |
| Our DFT code | r2scan+rvv10 | 500 | Hg2Sn2Si6Se18 | 27.185 | 32 | −142148.79029 | 5.9332 7.5110 | 0.000 | 0.0043 |
| Our DFT code | r2scan (the frozen core as stored) | 500 | Hg2Sn2Si6Se18 | 27.185 | 10 | −142185.69210 | 5.9460 7.5390 | 0.703 | 0.0723 |
| Our DFT code | r2scan (the frozen core as stored) | 500 | Hg2Sn2Si6Se18 | 27.185 | 32 | −142185.69562 | 5.9457 7.5390 | 0.703 | 0.0712 |
| Our DFT code | r2scan (the frozen core as stored) | 500 | Hg2Sn2Si6Se18 | 27.185 | 32 | −142185.69562 | 5.9457 7.5390 |  |  |
| Our DFT code | hse06 (the frozen core as stored) | 500 | Hg2Sn2Si6Se18 | 27.185 | 5 | −141988.75886 | 5.6565 7.7462 |  |  |
| Our DFT code | r2scan (the frozen core as stored) | 500 | Hg2Sn2Si6Se18 | 27.185 | 16 | −142185.69507 | 5.9457 7.5390 | 0.703 | 0.0713 |
| VASP | r2scan | 330 | Hg2Sn2Si6Se18 | 27.185 | 16 | −470.31974 |  | 0.652 | 0.0686 |
| VASP | r2scan+rvv10 | 330 | Hg2Sn2Si6Se18 | 27.185 | 16 | −465.55036 |  | 0.024 | 0.0583 |
| Our DFT code | r2scan | 500 | Hg2Sn2Si6Se18 | 27.185 | 10 | −142185.68903 | 5.9495 7.5449 | 0.746 | 0.0586 |
| Our DFT code | r2scan | 500 | Hg2Sn2Si6Se18 | 27.185 | 32 | −142185.69254 | 5.9491 7.5449 | 0.747 | 0.0564 |
| Our DFT code | r2scan | 500 | Hg2Sn2Si6Se18 | 27.185 | 10 | −142185.68903 | 5.9495 7.5449 |  |  |
| Our DFT code | r2scan | 500 | Hg2Sn2Si6Se18 | 27.185 | 14 | −142185.69087 | 5.9493 7.5449 |  |  |
| VASP | r2scan+rvv10 | 330 | Ag1 | 17.278 | 104 | −21.04334 |  | −2.380 | 0.0000 |
| VASP | r2scan+rvv10 | 330 | Hg1 | 26.759 | 231 | −49.05033 |  | −1.577 | 0.0000 |
| VASP | r2scan+rvv10 | 330 | Si2 | 20.168 | 22 | −17.40249 |  | −0.730 | 0.0000 |
| VASP | r2scan+rvv10 | 330 | Sn2 | 35.394 | 35 | −48.66989 |  | −1.021 | 0.0000 |
| Our DFT code | r2scan+rvv10 (spin) | 500 | Si4Se8 | 28.550 | 14 | −46374.91010 | 3.8923 6.7499 | −0.644 | 0.0565 |
| Our DFT code | r2scan+rvv10 | 500 | Si4Se8 | 26.751 | 9 | −46374.98345 | 4.6663 7.4174 | −0.075 | 0.0312 |
| Our DFT code | r2scan+rvv10 | 500 | Si4Se8 | 26.598 | 9 | −46374.98595 | 4.7342 7.4700 | −0.007 | 0.0026 |
| Our DFT code | r2scan+rvv10 | 500 | Si4Se8 | 26.598 | 44 | −46374.98987 | 4.7450 7.3357 | −0.010 | 0.0036 |
| Our DFT code | r2scan+rvv10 (spin) | 500 | Sn1Se2 | 27.707 | 24 | −16991.62572 | 6.6922 7.7157 | −0.796 | 0.0238 |
| Our DFT code | r2scan+rvv10 | 500 | Sn1Se2 | 26.507 | 12 | −16991.61578 | 7.3161 8.3634 | −0.002 | 0.0008 |
| Our DFT code | r2scan+rvv10 | 500 | Sn1Se2 | 26.507 | 69 | −16991.64764 | 7.3633 8.3223 | −0.110 | 0.0362 |
| Our DFT code | r2scan+rvv10 (spin) | 500 | Si1Hg2Se4 | 26.469 | 14 | −50197.71385 | 7.3646 8.4536 | −0.870 | 0.0221 |
| Our DFT code | r2scan+rvv10 | 500 | Si1Hg2Se4 | 25.858 | 8 | −50197.71814 | 7.6553 8.8390 | 0.018 | 0.0134 |
| Our DFT code | r2scan+rvv10 | 500 | Si1Hg2Se4 | 25.858 | 34 | −50197.72981 | 7.6797 8.8382 | 0.018 | 0.0192 |
| Our DFT code | r2scan+rvv10 (spin) | 500 | Ag4Se8 | 23.094 | 6 | −74224.25589 |  | −1.387 | 0.1584 |
| Our DFT code | r2scan+rvv10 | 500 | Ag4Se8 | 22.632 | 8 | −74224.43475 |  | −0.015 | 0.0019 |
| Our DFT code | r2scan+rvv10 (spin) | 420 | Ag4Se8 | 22.632 | 15 | −74224.35583 |  | 0.017 | 0.0653 |
| Our DFT code | r2scan+rvv10 | 420 | Ag4Se8 | 22.632 | 15 | −74224.35583 |  | 0.015 | 0.0653 |
| Our DFT code | r2scan+rvv10 | 500 | Ag4Se8 | 22.632 | 35 | −74224.40350 |  | −0.004 | 0.0372 |
| Our DFT code | r2scan+rvv10 (spin) | 420 | Ag4Se8 | 22.632 | 15 | −74224.17969 |  | 0.233 | 0.0677 |
| Our DFT code | r2scan+rvv10 (spin) | 420 | Ag4Se8 | 22.632 | 46 | −74224.35583 |  | 0.015 | 0.0653 |
| Our DFT code | r2scan+rvv10 (spin) | 420 | Ag8Se16 | 22.632 | 14 | −148448.71165 |  | 0.017 | 0.0653 |
| Our DFT code | r2scan+rvv10 (spin) | 500 | Si2Ag16Se12 | 22.181 | 8 | −188641.05014 | 10.0791 10.5903 | −1.471 | 0.0671 |
| Our DFT code | r2scan+rvv10 | 500 | Si2Ag16Se12 | 21.562 | 8 | −188641.15423 | 10.5470 11.1263 | −0.014 | 0.0070 |
| Our DFT code | r2scan+rvv10 | 500 | Si2Ag16Se12 | 21.562 | 22 | −188641.17179 | 10.5794 11.1260 | −0.019 | 0.0070 |
| Our DFT code | r2scan+rvv10 | 500 | Si2Ag16Se12 | 21.562 | 20 | −188641.17220 | 10.5917 11.1260 | −0.019 | 0.0070 |

Its other runs
| Program | Run | Functional | Cutoff or basis | Atoms | k-mesh | Charge | Energy (eV) | Levels round the gap (eV) |
| --- | --- | --- | --- | --- | --- | --- | --- | --- |
| VASP | supercell | pbesol | 300 eV | 84 | one point |  | −368.04528 | 2.016 2.108 3.742 3.750 |
| VASP | supercell | pbesol | 300 eV | 84 | one point | -1 | −367.66163 | 2.244 2.380 3.714 3.727 |
| VASP | supercell | pbesol | 300 eV | 84 | one point | -1 | −367.69000 | 2.253 2.355 3.713 3.742 |
| VASP | supercell | pbesol | 300 eV | 84 | one point | +1 | −372.11846 | 2.002 2.053 2.126 3.786 |
| VASP | supercell | pbesol | 300 eV | 84 | one point | +1 | −372.11630 | 2.010 2.057 2.133 3.771 |
| VASP | supercell | pbesol | 300 eV | 84 | one point | +1 | −372.11754 | 2.004 2.054 2.125 3.786 |
| VASP | supercell | pbesol | 300 eV | 84 | one point | +1 | −372.13020 | 1.998 2.047 3.785 3.812; 1.986 2.034 2.116 2.189 |
| VASP | supercell | pbesol | 300 eV | 84 | one point | -3 | −360.98487 | 2.333 2.882 3.560 3.659 |
| VASP | supercell | pbesol | 300 eV | 84 | one point | -3 | −360.89255 | 2.298 3.118 3.569 3.585 |
| VASP | supercell | pbesol | 300 eV | 84 | one point | -3 | −360.90249 | 2.291 3.124 3.582 3.592 |
| VASP | supercell | pbesol | 300 eV | 84 | one point | -3 | −360.89253 | 2.304 3.107 3.544 3.583 |
| VASP | supercell | pbesol | 300 eV | 84 | one point | -3 | −360.89410 | 2.290 3.111 3.568 3.608 |
| VASP | supercell | pbesol | 300 eV | 84 | one point | -2 | −364.12302 | 2.329 3.413 3.606 3.690; 2.230 2.330 3.545 3.647 |
| VASP | supercell | pbesol | 300 eV | 84 | one point | -2 | −364.17051 | 2.284 3.260 3.655 3.683; 2.193 2.285 3.466 3.659 |
| VASP | supercell | pbesol | 300 eV | 84 | one point | -2 | −364.16111 | 2.304 3.291 3.658 3.687; 2.199 2.309 3.491 3.661 |
| VASP | supercell | pbesol | 300 eV | 84 | one point |  | −369.99030 | 2.078 2.143 3.760 3.791; 2.072 2.162 2.244 3.762 |
| VASP | supercell | pbesol | 300 eV | 84 | one point |  | −369.99103 | 2.086 2.157 3.753 3.784; 2.078 2.174 2.262 3.756 |
| VASP | supercell | pbesol | 300 eV | 84 | one point |  | −369.99145 | 2.077 2.144 3.757 3.789; 2.071 2.162 2.246 3.760 |
| VASP | supercell | r2scan+rvv10 | 330 eV | 84 | one point |  | −1396.53045 | 2.011 2.132 4.073 4.075 |
| VASP | supercell | r2scan+rvv10 | 330 eV | 84 | one point | -1 | −1365.31729 | 2.317 2.430 4.043 4.060 |
| VASP | supercell | r2scan+rvv10 | 330 eV | 84 | one point | +1 | −1369.86518 | 1.974 2.025 4.118 4.146; 1.983 2.041 2.155 2.285 |
| VASP | supercell | r2scan+rvv10 | 330 eV | 84 | one point | -3 | −1357.92698 | 2.334 3.395 3.848 3.869 |
| VASP | supercell | r2scan+rvv10 | 330 eV | 84 | one point | -2 | −1361.54920 | 2.340 3.396 3.966 3.993; 2.231 2.341 3.858 3.973 |
| VASP | supercell | r2scan+rvv10 | 330 eV | 84 | one point |  | −1367.69445 | 2.079 2.172 4.094 4.115; 2.096 2.200 2.344 4.096 |
| VASP | supercell distorted for a carrier | pbesol | 300 eV | 84 | one point | -3 | −360.60247 | 2.348 3.353 3.602 3.628 |
| VASP | supercell distorted for a carrier | pbesol | 300 eV | 84 | one point | -3 | −360.59773 | 2.280 3.365 3.612 3.637 |
| VASP | supercell distorted for a carrier | pbesol | 300 eV | 84 | one point | -3 | −360.57206 | 2.335 3.360 3.591 3.626 |
| VASP | supercell distorted for a carrier | pbesol | 300 eV | 84 | one point | -3 | −360.52039 | 2.284 3.361 3.606 3.631 |
| VASP | supercell distorted for a carrier | pbesol | 300 eV | 84 | one point | -3 | −360.38196 | 2.386 3.363 3.587 3.623 |
| VASP | supercell distorted for a carrier | r2scan+rvv10 | 330 eV | 84 | one point | -3 | −1357.75930 | 2.360 3.638 3.890 3.914 |
| VASP | supercell distorted for a carrier | r2scan+rvv10 | 330 eV | 84 | one point | -3 | −1357.75291 | 2.310 3.645 3.897 3.921 |
| VASP | supercell | pbesol | 300 eV | 84 | one point | -3 | −360.89447 | 2.295 3.126 3.558 3.588 |
| VASP | supercell | pbesol | 300 eV | 84 | one point | -3 | −360.89606 | 2.302 3.126 3.553 3.581 |
| VASP | supercell | pbesol | 300 eV | 84 | one point |  | −368.04719 | 2.020 2.110 3.739 3.752 |
